# A shear to the peak of the stress for F2-3: GeRh8Au3

Its self-consistent runs, the preliminary ones and those for corrections included. Energies and band edges depend on the program, functional, cutoff and k-points
| Program | Functional | Cutoff (eV) | Cell | Å³/atom | k-points | Energy (eV) | Pressure (GPa) | Largest force (eV/Å) |
| --- | --- | --- | --- | --- | --- | --- | --- | --- |
| Our DFT code | r2scan+rvv10 | 500 | Rh32Au12Ge4 | 14.554 | 27 | −380373.48831 | −0.000 | 0.0004 |
| Our DFT code | r2scan+rvv10 | 500 | Rh32Au12Ge4 | 14.554 | 48 | −380373.45781 | 0.009 | 0.0057 |
| Our DFT code | r2scan+rvv10 | 500 | Rh32Au12Ge4 | 14.554 | 62 | −380373.42356 | 0.022 | 0.0013 |
| Our DFT code | r2scan+rvv10 | 500 | Rh32Au12Ge4 | 14.699 | 62 | −380373.35301 | −2.270 | 0.0011 |
| Our DFT code | r2scan+rvv10 | 500 | Rh32Au12Ge4 | 14.699 | 62 | −380373.35738 | −2.015 | 0.0005 |
| Our DFT code | r2scan+rvv10 | 500 | Rh32Au12Ge4 | 14.699 | 62 | −380373.35498 | −2.269 | 0.0011 |
| Our DFT code | r2scan+rvv10 | 500 | Rh32Au12Ge4 | 14.554 | 62 | −380373.40989 | 0.052 | 0.0004 |
| Our DFT code | r2scan+rvv10 | 500 | Rh32Au12Ge4 | 14.554 | 62 | −380373.40964 | 0.051 | 0.0004 |
| Our DFT code | r2scan+rvv10 | 500 | Rh32Au12Ge4 | 14.554 | 62 | −380373.42368 | −0.000 | 0.0019 |
| Our DFT code | r2scan+rvv10 | 500 | Rh32Au12Ge4 | 14.556 | 62 | −380372.71825 | 0.548 | 0.0009 |
| Our DFT code | r2scan+rvv10 | 500 | Rh32Au12Ge4 | 14.587 | 62 | −380372.72729 | −0.011 | 0.0006 |
| Our DFT code | r2scan+rvv10 | 500 | Rh32Au12Ge4 | 14.629 | 62 | −380370.66117 | 1.062 | 0.0051 |
| Our DFT code | r2scan+rvv10 | 500 | Rh32Au12Ge4 | 14.679 | 62 | −380370.73481 | 0.067 | 0.0063 |
| Our DFT code | r2scan+rvv10 | 500 | Rh32Au12Ge4 | 14.682 | 62 | −380370.74085 | −0.013 | 0.0101 |
| Our DFT code | r2scan+rvv10 | 500 | Rh32Au12Ge4 | 14.771 | 62 | −380368.27814 | 1.173 | 0.0077 |
| Our DFT code | r2scan+rvv10 | 500 | Rh32Au12Ge4 | 14.811 | 62 | −380368.46704 | 0.264 | 0.0021 |
| Our DFT code | r2scan+rvv10 | 500 | Rh32Au12Ge4 | 14.821 | 62 | −380368.50943 | −0.005 | 0.0067 |
| Our DFT code | r2scan+rvv10 | 500 | Rh32Au12Ge4 | 14.635 | 62 | −380371.84883 | −0.159 | 0.0050 |
| Our DFT code | r2scan+rvv10 | 500 | Rh32Au12Ge4 | 14.628 | 62 | −380371.84910 | −0.014 | 0.0010 |
| Our DFT code | r2scan+rvv10 | 500 | Rh32Au12Ge4 | 14.755 | 62 | −380369.56659 | −0.122 | 0.0036 |
| Our DFT code | r2scan+rvv10 | 500 | Rh32Au12Ge4 | 14.755 | 62 | −380369.55538 | −0.060 | 0.0045 |
| Our DFT code | r2scan+rvv10 | 500 | Rh32Au12Ge4 | 14.789 | 62 | −380369.00445 | −0.026 | 0.0055 |
